# Phonons of S117 in DFT: KLuBr4

Calculated with VASP (r²SCAN+rVV10) and phonopy.

## The displacements

| Run | Atom | Displacement (Å) | Energy above the undisplaced cell (meV) | Restoring force over displacement (eV/Å²) | Electronic steps |
| --- | --- | --- | --- | --- | --- |
| 1 | K 1 | 0.0200 0.0000 0.0000 | 0.28 | 1.644 | 18 |
| 2 | K 1 | 0.0000 0.0200 0.0000 | 0.31 | 1.789 | 18 |
| 3 | K 1 | 0.0000 0.0000 0.0200 | 0.10 | 1.505 | 17 |
| 4 | Br 9 | 0.0200 0.0000 0.0000 | 0.32 | 1.603 | 19 |
| 5 | Br 9 | 0.0000 0.0200 0.0000 | 0.46 | 2.205 | 18 |
| 6 | Br 9 | 0.0000 0.0000 0.0200 | 0.96 | 5.656 | 15 |
| 7 | Br 10 | 0.0200 0.0000 0.0000 | 1.28 | 6.107 | 18 |
| 8 | Br 10 | 0.0000 0.0200 0.0000 | 1.08 | 5.449 | 17 |
| 9 | Br 10 | 0.0000 0.0000 0.0200 | 0.36 | 1.375 | 16 |
| 10 | Br 13 | 0.0200 0.0000 0.0000 | 1.24 | 5.918 | 17 |
| 11 | Br 13 | 0.0000 0.0200 0.0000 | 1.12 | 5.666 | 18 |
| 12 | Br 13 | 0.0000 0.0000 0.0200 | 0.27 | 1.301 | 18 |
| 13 | Br 14 | 0.0200 0.0000 0.0000 | 0.72 | 3.716 | 17 |
| 14 | Br 14 | 0.0000 0.0200 0.0000 | 0.49 | 2.307 | 5 |
| 15 | Br 14 | 0.0000 0.0000 0.0200 | 1.32 | 5.967 | 17 |
| 16 | Lu 41 | 0.0200 0.0000 0.0000 | 1.44 | 7.399 | 18 |
| 17 | Lu 41 | 0.0000 0.0200 0.0000 | 1.30 | 6.439 | 19 |
| 18 | Lu 41 | 0.0000 0.0000 0.0200 | 1.76 | 9.645 | 18 |
| 19 | K 1 | −0.0200 0.0000 0.0000 | 0.31 | 1.643 | 18 |
| 20 | K 1 | 0.0000 −0.0200 0.0000 | 0.35 | 1.789 | 17 |
| 21 | K 1 | 0.0000 0.0000 −0.0200 | 0.46 | 1.533 | 17 |
| 22 | Br 9 | −0.0200 0.0000 0.0000 | 0.27 | 1.623 | 17 |
| 23 | Br 9 | 0.0000 −0.0200 0.0000 | 0.37 | 2.211 | 18 |
| 24 | Br 9 | 0.0000 0.0000 −0.0200 | 1.31 | 5.963 | 18 |
| 25 | Br 10 | −0.0200 0.0000 0.0000 | 1.07 | 5.914 | 17 |
| 26 | Br 10 | 0.0000 −0.0200 0.0000 | 1.09 | 5.606 | 17 |
| 27 | Br 10 | 0.0000 0.0000 −0.0200 | 0.16 | 1.457 | 19 |
| 28 | Br 13 | −0.0200 0.0000 0.0000 | 1.03 | 5.738 | 18 |
| 29 | Br 13 | 0.0000 −0.0200 0.0000 | 1.08 | 5.539 | 17 |
| 30 | Br 13 | 0.0000 0.0000 −0.0200 | 0.21 | 1.409 | 18 |
| 31 | Br 14 | −0.0200 0.0000 0.0000 | 0.68 | 3.518 | 18 |
| 32 | Br 14 | 0.0000 −0.0200 0.0000 | 0.41 | 2.298 | 18 |
| 33 | Br 14 | 0.0000 0.0000 −0.0200 | 0.98 | 5.727 | 17 |
| 34 | Lu 41 | −0.0200 0.0000 0.0000 | 1.46 | 7.093 | 18 |
| 35 | Lu 41 | 0.0000 −0.0200 0.0000 | 1.22 | 6.544 | 17 |
| 36 | Lu 41 | 0.0000 0.0000 −0.0200 | 2.00 | 9.139 | 18 |

## The run that the report quotes

```
DAV:  12    -0.879562185942E+03   -0.62005E-04   -0.70050E-04  2808   0.169E-01    0.134E-02
DAV:  13    -0.879562281338E+03   -0.95396E-04   -0.82096E-04  2904   0.558E-02    0.125E-02
DAV:  14    -0.879562303062E+03   -0.21723E-04   -0.81333E-05  2144   0.720E-02    0.151E-02
DAV:  15    -0.879562327137E+03   -0.24075E-04   -0.25001E-05  2328   0.393E-02    0.137E-02
DAV:  16    -0.879562330811E+03   -0.36748E-05   -0.13937E-05  2184   0.690E-02    0.730E-03
DAV:  17    -0.879562335904E+03   -0.50929E-05   -0.17468E-05  1912   0.174E-02    0.604E-03
DAV:  18    -0.879562334863E+03    0.10417E-05   -0.52470E-06  1712   0.149E-02
   1 F= -.87956233E+03 E0= -.87956233E+03  d E =-.447877E-33
```

```
  FREE ENERGIE OF THE ION-ELECTRON SYSTEM (eV)
  ---------------------------------------------------
  free  energy   TOTEN  =      -879.56233486 eV

  energy  without entropy=     -879.56233486  energy(sigma->0) =     -879.56233486
 POSITION                                       TOTAL-FORCE (eV/Angst)
 -----------------------------------------------------------------------------------
      6.33724      6.70241     13.17158         0.004402      0.004331      0.003406
      6.57312      2.30088     13.17158         0.002744     -0.001241      0.003451
      2.26967      2.30088     15.72356        -0.003461     -0.003615     -0.003275
      2.03379      6.70241     15.72356        -0.002453      0.005479     -0.003578
      6.57312      2.10066      3.53987        -0.000921     -0.000899      0.010827
      6.33724      6.50219      3.53987         0.000442     -0.001506      0.010842
      2.03379      6.50219      6.09185         0.002000     -0.004423     -0.002783
      2.26967      2.10066      6.09185         0.000188      0.002137     -0.003002
      0.59060      0.18533     13.91492         0.000757     -0.002601      0.004748
      4.88484      2.79576     17.67914         0.000545      0.000317     -0.006267
      0.58139      2.79576     11.21600         0.003024     -0.000166      0.013314
      4.89405      0.18533     14.98022        -0.000645     -0.002407     -0.000975
      4.91981      6.13152     17.25213        -0.000283     -0.001440     -0.002049
      2.84999      0.01656     18.17456         0.001951     -0.000960     -0.004400
      0.61636      6.13152     11.64301        -0.004966      0.001045      0.008620
      8.01631      4.58687     14.98022         0.000022     -0.002413     -0.001799
      7.15344      0.01656     10.72058         0.003071     -0.001534      0.006351
      5.75692      4.41809     10.72058        -0.004189     -0.000312      0.017068
      3.71286      4.58687     13.91492         0.018617      0.000567      0.071239
      1.45347      4.41809     18.17456        -0.001890     -0.000868     -0.005494
      7.99055      1.72999     17.25213        -0.000768      0.000704     -0.000422
      8.02552      7.19729     17.67914        -0.001179     -0.001444     -0.005410
      3.72207      7.19729     11.21600        -0.000459     -0.002612      0.013085
      3.68710      1.72999     11.64301         0.002703     -0.002407      0.008441
      0.59060      4.21620      4.28320         0.000523      0.002406     -0.004228
      4.91981      7.07308      7.62042         0.003777      0.003258      0.000027
      0.61636      7.07308      2.01129         0.001521      0.000086     -0.001311
      4.89405      4.21620      5.34851         0.002619      0.002172     -0.004619
      4.88484      1.60578      8.04743         0.004206     -0.002526     -0.003981
      2.84999      4.38498      8.54285         0.012328      0.002342      0.062988
      0.58139      1.60578      1.58428         0.001543      0.000590      0.003598
      8.01631      8.61774      5.34851        -0.000103      0.002389     -0.001606
      7.15344      4.38498      1.08887         0.001300      0.001007     -0.002754
      5.75692      8.78651      1.08887        -0.001475      0.000976     -0.001909
      3.71286      8.61774      4.28320        -0.000546      0.002454     -0.003948
      1.45347      8.78651      8.54285        -0.001437      0.000987      0.003962
      8.02552      6.00731      8.04743        -0.000775      0.002667     -0.003674
      7.99055      2.67155      7.62042        -0.000330     -0.002062      0.000324
      3.68710      2.67155      2.01129        -0.001266     -0.000356     -0.001459
      3.72207      6.00731      1.58428        -0.001203      0.000956      0.003480
      2.85718      4.45689     11.32253        -0.017099     -0.005618     -0.183562
      7.16064      4.45689     17.59261         0.001137     -0.003847     -0.001639
      5.74972      0.05535     17.59261         0.001502     -0.002394     -0.003837
      1.44627      0.05535     11.30253        -0.000902     -0.001376     -0.000851
      2.85718      8.74772      1.67081        -0.000895      0.003120      0.016361
      7.16064      8.74772      7.96090        -0.004991      0.002697     -0.013133
      5.74972      4.34618      7.96090        -0.019662      0.003500     -0.007161
      1.44627      4.34618      1.67081         0.000977      0.002842      0.016993
 -----------------------------------------------------------------------------------
    total drift:                               -0.003675      0.001303     -0.007168
```

## Frequencies at the wave vectors that the supercell holds, in THz
